# Phonons of F3-1 in DFT: CsAlSnAs2

Calculated with VASP (r²SCAN+rVV10) and phonopy.

## The displacements

| Run | Atom | Displacement (Å) | Energy above the undisplaced cell (meV) | Restoring force over displacement (eV/Å²) | Electronic steps |
| --- | --- | --- | --- | --- | --- |
| 1 | Al 1 | −0.0142 −0.0141 0.0000 | 1.65 | 9.218 | 16 |
| 2 | Al 1 | 0.0014 0.0000 −0.0199 | 2.97 | 7.534 | 15 |
| 3 | Al 4 | −0.0142 −0.0141 0.0000 | 1.79 | 7.835 | 13 |
| 4 | Al 4 | 0.0014 0.0000 −0.0199 | 1.76 | 9.902 | 14 |
| 5 | As 13 | −0.0142 −0.0141 0.0000 | 1.64 | 7.496 | 12 |
| 6 | As 13 | 0.0014 0.0000 −0.0199 | 2.18 | 8.188 | 13 |
| 7 | As 19 | −0.0142 −0.0141 0.0000 | 1.59 | 8.870 | 13 |
| 8 | As 19 | 0.0014 0.0000 −0.0199 | 1.20 | 5.989 | 15 |
| 9 | As 25 | −0.0142 −0.0141 0.0000 | 2.21 | 8.317 | 14 |
| 10 | As 25 | 0.0014 0.0000 −0.0199 | 0.01 | 7.552 | 12 |
| 11 | As 31 | −0.0142 −0.0141 0.0000 | 2.45 | 7.072 | 12 |
| 12 | As 31 | 0.0014 0.0000 −0.0199 | 1.37 | 7.459 | 12 |
| 13 | Sn 37 | −0.0142 −0.0141 0.0000 | 1.50 | 8.827 | 13 |
| 14 | Sn 37 | 0.0014 0.0000 −0.0199 | 1.77 | 10.059 | 10 |
| 15 | Sn 40 | −0.0142 −0.0141 0.0000 | 1.54 | 9.264 | 14 |
| 16 | Sn 40 | 0.0014 0.0000 −0.0199 | 2.26 | 8.880 | 15 |
| 17 | Cs 49 | −0.0142 −0.0141 0.0000 | −0.18 | 0.962 | 11 |
| 18 | Cs 49 | 0.0014 0.0000 −0.0199 | 0.61 | 1.226 | 12 |
| 19 | Cs 55 | −0.0142 −0.0141 0.0000 | 0.64 | 2.377 | 16 |
| 20 | Cs 55 | 0.0014 0.0000 −0.0199 | 0.88 | 2.109 | 13 |
| 21 | Al 1 | 0.0142 0.0141 −0.0000 | 2.07 | 9.289 | 15 |
| 22 | Al 1 | −0.0014 0.0000 0.0199 | 0.06 | 7.521 | 11 |
| 23 | Al 4 | 0.0142 0.0141 −0.0000 | 1.44 | 8.201 | 15 |
| 24 | Al 4 | −0.0014 0.0000 0.0199 | 2.11 | 9.385 | 15 |
| 25 | As 13 | 0.0142 0.0141 −0.0000 | 1.28 | 7.054 | 13 |
| 26 | As 13 | −0.0014 0.0000 0.0199 | 1.19 | 8.639 | 14 |
| 27 | As 19 | 0.0142 0.0141 −0.0000 | 2.03 | 9.070 | 13 |
| 28 | As 19 | −0.0014 0.0000 0.0199 | 1.19 | 5.882 | 14 |
| 29 | As 25 | 0.0142 0.0141 −0.0000 | 1.03 | 7.828 | 12 |
| 30 | As 25 | −0.0014 0.0000 0.0199 | 3.08 | 7.788 | 15 |
| 31 | As 31 | 0.0142 0.0141 −0.0000 | 0.46 | 7.398 | 13 |
| 32 | As 31 | −0.0014 0.0000 0.0199 | 1.53 | 6.983 | 15 |
| 33 | Sn 37 | 0.0142 0.0141 −0.0000 | 2.01 | 8.527 | 14 |
| 34 | Sn 37 | −0.0014 0.0000 0.0199 | 2.15 | 9.591 | 11 |
| 35 | Sn 40 | 0.0142 0.0141 −0.0000 | 2.27 | 9.686 | 14 |
| 36 | Sn 40 | −0.0014 0.0000 0.0199 | 1.26 | 8.665 | 10 |
| 37 | Cs 49 | 0.0142 0.0141 −0.0000 | 0.60 | 0.983 | 13 |
| 38 | Cs 49 | −0.0014 0.0000 0.0199 | −0.12 | 1.203 | 14 |
| 39 | Cs 55 | 0.0142 0.0141 −0.0000 | 0.33 | 2.387 | 12 |
| 40 | Cs 55 | −0.0014 0.0000 0.0199 | −0.02 | 2.117 | 15 |

## The run that the report quotes

```
DAV:   4    -0.106132482920E+04   -0.49822E-02   -0.29793E-01  1424   0.349E+00    0.141E+00
DAV:   5    -0.106132887950E+04   -0.40503E-02   -0.46547E-02  1432   0.109E+00    0.913E-01
DAV:   6    -0.106132972107E+04   -0.84157E-03   -0.80999E-03  1432   0.700E-01    0.203E-01
DAV:   7    -0.106132947994E+04    0.24113E-03   -0.13354E-03  1424   0.288E-01    0.840E-02
DAV:   8    -0.106132943593E+04    0.44006E-04   -0.65187E-04  1424   0.135E-01    0.634E-02
DAV:   9    -0.106132940522E+04    0.30707E-04   -0.15182E-04  1352   0.598E-02    0.268E-02
DAV:  10    -0.106132940580E+04   -0.57604E-06   -0.13519E-05   904   0.425E-02
   1 F= -.10613294E+04 E0= -.10613294E+04  d E =-.509623E-32
```

```
  FREE ENERGIE OF THE ION-ELECTRON SYSTEM (eV)
  ---------------------------------------------------
  free  energy   TOTEN  =     -1061.32940580 eV

  energy  without entropy=    -1061.32940580  energy(sigma->0) =    -1061.32940580
 POSITION                                       TOTAL-FORCE (eV/Angst)
 -----------------------------------------------------------------------------------
     -7.03165     -1.00488     -0.49371        -0.049709     -0.000000      0.018742
     -7.03165     -5.02442     -0.49371        -0.014497     -0.000086      0.070906
     -7.03165     -9.04395     -0.49371        -0.014497      0.000086      0.070906
     -9.41602     -3.01465     -5.91733         0.006866     -0.010668     -0.017087
     -9.41602     -7.03418     -5.91733         0.012191     -0.000000     -0.010868
     -9.41602    -11.05372     -5.91733         0.006866      0.010668     -0.017087
     -1.78303     -1.00488     -6.62246        -0.013925     -0.000000      0.010599
     -1.78303     -5.02442     -6.62246        -0.014565     -0.000550      0.011273
     -1.78303     -9.04395     -6.62246        -0.014565      0.000550      0.011273
     -4.16740     -3.01465    -12.04608         0.015133      0.001408     -0.072522
     -4.16740     -7.03418    -12.04608         0.014383     -0.000000     -0.072032
     -4.16740    -11.05372    -12.04608         0.015133     -0.001408     -0.072522
     -9.85253     -3.01465     -8.34201         0.013051      0.001586      0.027196
     -9.85253     -7.03418     -8.34201         0.012243     -0.000000      0.026986
     -9.85253    -11.05372     -8.34201         0.013051     -0.001586      0.027196
     -1.34652     -1.00488     -4.19778        -0.010711     -0.000000     -0.027959
     -1.34652     -5.02442     -4.19778        -0.012096      0.000257     -0.030203
     -1.34652     -9.04395     -4.19778        -0.012096     -0.000257     -0.030203
     -6.58519     -3.01465    -11.64123        -0.017591      0.001994     -0.001185
     -6.58519     -7.03418    -11.64123        -0.015981     -0.000000      0.000456
     -6.58519    -11.05372    -11.64123        -0.017591     -0.001994     -0.001185
     -4.61386     -1.00488     -0.89856         0.019135     -0.000000      0.002508
     -4.61386     -5.02442     -0.89856         0.016109     -0.000260     -0.000043
     -4.61386     -9.04395     -0.89856         0.016109      0.000260     -0.000043
     -0.76800     -1.00488    -10.45148         0.039468     -0.000000     -0.074001
     -0.76800     -5.02442    -10.45148         0.039587     -0.000128     -0.074512
     -0.76800     -9.04395    -10.45148         0.039587      0.000128     -0.074512
    -10.43105     -3.01465     -2.08831        -0.021386      0.019761      0.055446
    -10.43105     -7.03418     -2.08831        -0.037547     -0.000000      0.073363
    -10.43105    -11.05372     -2.08831        -0.021386     -0.019761      0.055446
     -3.06437     -3.01465     -7.33295         0.071014      0.000445     -0.000804
     -3.06437     -7.03418     -7.33295         0.071621     -0.000000     -0.001985
     -3.06437    -11.05372     -7.33295         0.071014     -0.000445     -0.000804
     -8.13468     -1.00488     -5.20684        -0.052985     -0.000000     -0.093331
     -8.13468     -5.02442     -5.20684        -0.069958      0.002365     -0.000014
     -8.13468     -9.04395     -5.20684        -0.069958     -0.002365     -0.000014
     -8.77000     -1.00488     -2.62896        -0.024034     -0.000000      0.188631
     -8.77143     -5.02442     -2.60901        -0.023234      0.001748     -0.009236
     -8.77143     -9.04395     -2.60901        -0.023234     -0.001748     -0.009236
      0.50364     -1.00488     -8.11440        -0.025100     -0.000000      0.023056
      0.50364     -5.02442     -8.11440        -0.025086     -0.000687      0.024570
      0.50364     -9.04395     -8.11440        -0.025086      0.000687      0.024570
    -11.70269     -3.01465     -4.42539         0.022060     -0.005286     -0.018821
    -11.70269     -7.03418     -4.42539         0.024140     -0.000000     -0.023934
    -11.70269    -11.05372     -4.42539         0.022060      0.005286     -0.018821
     -2.42763     -3.01465     -9.93077         0.019181      0.000223      0.011000
     -2.42763     -7.03418     -9.93077         0.018655     -0.000000      0.012547
     -2.42763    -11.05372     -9.93077         0.019181     -0.000223      0.011000
     -6.16909     -1.00488     -8.52861        -0.026927     -0.000000      0.013946
     -6.16909     -5.02442     -8.52861        -0.027175     -0.000350      0.014763
     -6.16909     -9.04395     -8.52861        -0.027175      0.000350      0.014763
     -5.02996     -3.01465     -4.01117         0.029031     -0.000599     -0.013309
     -5.02996     -7.03418     -4.01117         0.028273     -0.000000     -0.015288
     -5.02996    -11.05372     -4.01117         0.029031      0.000599     -0.013309
     -1.69338     -3.01465     -1.08078         0.010488     -0.000282      0.024131
     -1.69338     -7.03418     -1.08078         0.010064     -0.000000      0.023752
     -1.69338    -11.05372     -1.08078         0.010488      0.000282      0.024131
     -9.50568     -1.00488    -11.45901        -0.007540     -0.000000     -0.030142
     -9.50568     -5.02442    -11.45901        -0.009787      0.000864     -0.024072
     -9.50568     -9.04395    -11.45901        -0.009787     -0.000864     -0.024072
 -----------------------------------------------------------------------------------
    total drift:                               -0.000819      0.000000     -0.003017
```

## Frequencies at the wave vectors that the supercell holds, in THz

(−0.333, 0.000, 0.000): 0.79 0.83 1.30 1.33 1.44 1.57 1.68 1.73 1.77 1.79 1.84 1.84 1.95 2.08 2.14 2.17 2.29 2.31 2.34 2.46 2.73 2.76 2.90 3.08 3.10 3.16 3.26 3.32 3.54 3.60 3.79 3.96 4.55 4.68 5.15 5.17 5.47 5.47 5.60 5.70 5.78 5.84 6.00 6.01 6.06 6.11 6.20 6.29 8.22 8.62 8.86 8.92 8.95 9.04 9.69 9.74 10.10 10.19 10.91 11.12

Further known sources of error: the phonons' missing dipole–dipole term; the mesh of k-points or wave vectors.
